# Excerpts of the magnetic runs: Ho2Re3H18 (part 1 of 4)

The nominal charges in Ho2Re3H18 are Ho +3, Re +4 and H -1.

Starting structure, polymorph S10, from a relaxation in r²SCAN+rVV10 that was later run again
atoms  volume (Å³ an atom)
46     7.499

Our DFT code, linear response in r²SCAN+U, polymorph S10, in a first state, with U in = Ho 4.0 eV, Re 4.0 eV, cell repeated 2×1×1
Crystal: 92 atoms, lattice volume = 689.911 Å³
Ho (atom 36 and its equivalents): n₀ = 10.0003, χ₀ = -0.0193 eV⁻¹, χ = -0.0192 eV⁻¹, U = 0.119 eV
Ho (atom 37 and its equivalents): n₀ = 9.9959, χ₀ = -0.0181 eV⁻¹, χ = -0.0181 eV⁻¹, U = -0.061 eV
Ho (atom 38 and its equivalents): n₀ = 9.9979, χ₀ = -0.0192 eV⁻¹, χ = -0.0192 eV⁻¹, U = 0.111 eV
Ho (atom 39 and its equivalents): n₀ = 9.9969, χ₀ = -0.0176 eV⁻¹, χ = -0.0176 eV⁻¹, U = 0.086 eV
Re (atom 40 and its equivalents): n₀ = 6.1672, χ₀ = -0.4781 eV⁻¹, χ = -0.1911 eV⁻¹, U = 3.140 eV
Re (atom 41 and its equivalents): n₀ = 6.2707, χ₀ = -0.4630 eV⁻¹, χ = -0.1824 eV⁻¹, U = 3.323 eV
Re (atom 42 and its equivalents): n₀ = 6.2920, χ₀ = -0.4965 eV⁻¹, χ = -0.1866 eV⁻¹, U = 3.345 eV
Re (atom 43 and its equivalents): n₀ = 6.2836, χ₀ = -0.4581 eV⁻¹, χ = -0.1799 eV⁻¹, U = 3.375 eV
(the other sites' lines are left out, though they count in each element's mean)

Mean energy of the shell's filled levels (eV), polymorph S10, and the U at which r²SCAN+U meets HSE06: U in + (HSE06 − at U in) / (at U in + 1 − at U in)
element  measured from                      HSE06   at U in  at U in + 1  U (eV)
Ho       the mean of the filled H s levels  -1.865  -2.274   -2.839       3.28

Our DFT code, linear response in r²SCAN+U, polymorph S10, in the lowest state of the search below, with U in = Ho 3.28 eV, Re 3.26 eV, cell repeated 2×1×1
Crystal: 92 atoms, lattice volume = 689.911 Å³
Ho (atom 36 and its equivalents): n₀ = 10.0068, χ₀ = -0.0250 eV⁻¹, χ = -0.0243 eV⁻¹, U = 0.982 eV
Ho (atom 37 and its equivalents): n₀ = 10.0074, χ₀ = -0.0248 eV⁻¹, χ = -0.0242 eV⁻¹, U = 0.896 eV
Ho (atom 38 and its equivalents): n₀ = 10.0049, χ₀ = -0.0248 eV⁻¹, χ = -0.0242 eV⁻¹, U = 0.936 eV
Ho (atom 39 and its equivalents): n₀ = 10.0044, χ₀ = -0.0235 eV⁻¹, χ = -0.0230 eV⁻¹, U = 0.854 eV
Re (atom 40 and its equivalents): n₀ = 6.1568, χ₀ = -0.4810 eV⁻¹, χ = -0.1916 eV⁻¹, U = 3.136 eV
Re (atom 41 and its equivalents): n₀ = 6.2673, χ₀ = -0.4776 eV⁻¹, χ = -0.1841 eV⁻¹, U = 3.331 eV
Re (atom 42 and its equivalents): n₀ = 6.2837, χ₀ = -0.5155 eV⁻¹, χ = -0.1886 eV⁻¹, U = 3.355 eV
Re (atom 43 and its equivalents): n₀ = 6.2772, χ₀ = -0.4729 eV⁻¹, χ = -0.1818 eV⁻¹, U = 3.378 eV
(the other sites' lines are left out, though they count in each element's mean)

Mean energy of the shell's filled levels (eV), polymorph S10, and the U at which r²SCAN+U meets HSE06: U in + (HSE06 − at U in) / (at U in + 1 − at U in)
element  measured from                      HSE06   at U in  at U in + 1  U (eV)
Ho       the mean of the filled H s levels  -1.865  -1.81    -2.388       3.37



Occupation-matrix control in r²SCAN+U, polymorph S10, Ho with 10 electrons: 48 of 48 starts converged, and the lowest 15 end within 1 meV an ion of each other.
  
above lowest (eV an ion)  gap (eV)  moments (μB)
0.0000                    1.65      Ho |m| 3.96 to 3.97 Re |m| 0.00 to 0.01

Occupation-matrix control in r²SCAN+U, polymorph S10, Re with 2 electrons on three of the cell's six Re ions, over which the whole cell's energy is shared, while the others start as they last ended: 12 of 12 starts converged (the shell has 10 high-spin fillings), and the lowest 10 are listed
start               above lowest (eV an ion)  gap (eV)  moments (μB)
↑ yz x2-y2, ↓ none  0.0000                    1.65      Ho |m| 3.96 to 3.97 Re |m| 0.00 to 0.01
↑ xz x2-y2, ↓ none  0.0000                    1.66      Ho |m| 3.96 to 3.97 Re |m| 0.00 to 0.01
↑ z2 x2-y2, ↓ none  0.0000                    1.64      Ho |m| 3.96 to 3.97 Re |m| 0.00 to 0.01
↑ xz yz, ↓ none     0.0000                    1.64      Ho |m| 3.96 to 3.97 Re |m| 0.00 to 0.01
↑ z2 yz, ↓ none     0.0000                    1.64      Ho |m| 3.96 to 3.97 Re |m| 0.00 to 0.01
↑ z2 xz, ↓ none     0.0000                    1.65      Ho |m| 3.96 to 3.97 Re |m| 0.00 to 0.01
↑ yz xy, ↓ none     0.0000                    1.64      Ho |m| 3.96 to 3.97 Re |m| 0.00 to 0.01
↑ z2 xy, ↓ none     0.0000                    1.65      Ho |m| 3.96 to 3.97 Re |m| 0.00 to 0.01
↑ yz, ↓ yz          0.0000                    1.66      Ho |m| 3.96 to 3.97 Re |m| 0.00 to 0.01
↑ x2-y2 xy, ↓ none  0.0001                    1.63      Ho |m| 3.96 to 3.97 Re |m| 0.00 to 0.01

Occupation-matrix control in r²SCAN+U, polymorph S10, Re with 4 electrons on three of the cell's six Re ions, over which the whole cell's energy is shared, while the others start as they last ended: 9 of 9 starts converged, and the lowest 9 end within 1 meV an ion of each other
above lowest (eV an ion)  gap (eV)  moments (μB)
0.0000                    1.65      Ho |m| 3.96 to 3.97 Re |m| 0.00 to 0.01

U-ramping in r²SCAN+U, polymorph S10
share of U  E (eV)         gap (eV)
0           -111195.64604  0.305
0.1         -111193.42323  0.381
0.2         -111191.22294  0.473
0.4         -111186.88434  0.746
0.6         -111182.61588  1.02
0.8         -111178.40744  1.346
1           -111174.24954  1.666

The routes to the ground state at that U, polymorph S10. Each is named for its start, which the run is free to leave. The fillings tried have the nominal charge's count of electrons, or one within an electron of it. Where none of them beat the state that the search began with, an element's lowest filling is that state's
route                          E (eV)         gap (eV)  moments (μB)
lowest of all                  -111174.27034  1.651     Ho +3.96,+3.96,+3.96,+3.97 Re -0.00,-0.01,-0.01,-0.01,-0.00,-0.00
each element's lowest filling  -111174.27034  1.651     Ho +3.96,+3.96,+3.96,+3.97 Re -0.00,-0.01,-0.01,-0.01,-0.00,-0.00
Our code's search              -111174.27034  1.651     Ho +3.96,+3.96,+3.96,+3.97 Re -0.00,-0.01,-0.01,-0.01,-0.00,-0.00
U-ramping                      -111174.24954  1.666     Ho -3.96,+3.96,+3.96,-3.97 Re +0.00,-0.00,-0.00,-0.00,+0.00,-0.00

Unlike fillings after relaxation of the cell and atoms in r²SCAN+U+D4, polymorph S10. The spin orders are calculated on filling 2
state      atoms  volume (Å³ an atom)  space group  E (eV)         gap (eV)  moments (μB)
filling 1  46     7.559                P1           -111177.2561   1.523     Ho +3.96,+3.97,+3.97,+3.97 Re -0.00,-0.01,-0.00,-0.01,-0.00,-0.00
filling 2  46     7.554                P1           -111177.26277  1.536     Ho +3.96,+3.96,+3.97,+3.97 Re -0.01,-0.01,-0.00,-0.01,-0.00,-0.00

The primitive cell to which the supercells and wavevectors below refer, and its spins, polymorph S10
a =   4.7132  -0.0579  -0.0497  (Å; length 4.714)
b =  -2.3037   8.3321   0.0597  (Å; length 8.645)
c =  -0.3368  -2.6151   8.8712  (Å; length 9.255)
element  fractional position   moment (μB)
Ho       0.4694 0.2251 0.9600  +3.96
Ho       0.1620 0.5531 0.7844  +3.96
Ho       0.4722 0.2233 0.4793  +3.97
Ho       0.1602 0.5687 0.3101  +3.97

Collinear spin orders in r²SCAN+U, polymorph S10: the lowest 14 of 38, each against parallel spins in its own supercell (rows of the matrix on the primitive cell)
supercell    spins     above parallel (meV a primitive cell)  gap (eV)
100/010/001  udud      -0.162                                 1.53
100/020/001  uuuudddd  -0.147                                 1.54
200/010/001  uudddduu  -0.091                                 1.54
100/011/002  uuuudddd  -0.026                                 1.53
101/011/002  udduduud  -0.014                                 1.55
100/011/002  uududdud  0.002                                  1.53
100/011/002  udduduud  0.011                                  1.53
100/020/001  uuuddddu  0.023                                  1.54
100/010/002  uuuuuuud  0.027                                  1.54
100/010/001  uddd      0.042                                  1.53
100/011/002  uuuddddu  0.057                                  1.53
100/010/001  uuud      0.063                                  1.53
101/011/002  uduududd  0.091                                  1.55
100/010/002  uuuddddu  0.096                                  1.54

The order that is called the lowest from here on, polymorph S10
udud in 100/010/001


Our DFT code, HSE06, polymorph S10, the lowest order, run in supercell 100/020/001
Crystal: 92 atoms, lattice volume = 694.997 Å³
Magnetization: 0.0000 μB (210.0000 up, 210.0000 down)
Absolute magnetization: 32.4713 μB (∫|ρ↑−ρ↓|, with the PAW one-centre terms)
E sigma→0 (E₀):  -222152.187590 eV

Our DFT code, HSE06, polymorph S10, a rival (uuuudddd in 100/020/001), run in supercell 100/020/001
Crystal: 92 atoms, lattice volume = 694.997 Å³
Magnetization: 0.0000 μB (210.0000 up, 210.0000 down)
Absolute magnetization: 32.4985 μB (∫|ρ↑−ρ↓|, with the PAW one-centre terms)
E sigma→0 (E₀):  -222152.187255 eV

That rival above the lowest order, polymorph S10. It is the closest among the orders that fit one supercell with the lowest, kept their moments before the hybrid and differ from it in the fitted pairs' alignments. The hybrid's difference is rounded to a hundredth of a meV
functional  meV a primitive cell
r²SCAN+U    0.015
HSE06       0.170

No Monte Carlo for polymorph S10, as the fit doesn't determine the couplings: it misses an order that is left out by over two fifths of the rms energy
range of the orders' energies, a spin, over k_B (K): 1.61

The lowest order after its own relaxation in r²SCAN+U+D4, polymorph S10
state         atoms  volume (Å³ an atom)  space group  E (eV)         gap (eV)  moments (μB)
lowest order  46     7.554                P1           -111177.26293  1.538     Ho +3.96,-3.96,+3.97,-3.97 Re +0.00,-0.00,-0.00,+0.00,+0.00,-0.00



Our DFT code, the lowest of the runs with spin–orbit coupling, polymorph S10. Fully relativistic potentials give this energy a zero of its own.
  R²SCAN+U gives a shell that isn't half full too little orbital moment, in an f shell by several times, so its orbital and total
  moments here are unreliable
Magnetization: |M| = 0.0026 μB,  M = (+0.0001, -0.0021, +0.0016) μB
E sigma→0 (E₀):  -110942.976645 eV
--- Hubbard shell moments (per corrected site; Tr N in electrons; μ in μ_B) ---
  shell 0 (Ho): Tr N=10.0082  μ_S=(-0.0001, +2.7484, +2.7485)  μ_L=(-0.0003, +0.7506, +0.7513)  μ=(-0.0004, +3.4991, +3.4998)
  shell 1 (Ho): Tr N=10.0089  μ_S=(-0.0002, -2.7484, -2.7485)  μ_L=(-0.0027, -0.7536, -0.7554)  μ=(-0.0029, -3.5020, -3.5040)
  shell 2 (Ho): Tr N=10.0063  μ_S=(+0.0001, +2.7490, +2.7486)  μ_L=(+0.0018, +0.7561, +0.7498)  μ=(+0.0019, +3.5051, +3.4984)
  shell 3 (Ho): Tr N=10.0052  μ_S=(-0.0001, -2.7499, -2.7498)  μ_L=(-0.0008, -0.7541, -0.7544)  μ=(-0.0008, -3.5040, -3.5042)
  shell 4 (Re): Tr N=6.1465  μ_S=(+0.0001, +0.0007, +0.0006)  μ_L=(+0.0001, +0.0008, +0.0003)  μ=(+0.0002, +0.0015, +0.0008)
  (the other shells' lines are left out)

Our DFT code, high-frequency dielectric tensor by linear response in HSE06, polymorph S10, and the hybrid's share of exact exchange
  6.946   -0.234    0.186
 -0.234    6.947    0.111
  0.186    0.111    6.638
3 / trace = 3 / 20.531 = 0.146
Our DFT code warned that the k-mesh looks too coarse for this response.

On the structure relaxed in r2SCAN+EpsX+D4, polymorph S10 (46 atoms, P1, 7.457 Å³ an atom). The gaps are between the points of a coarse k-mesh, and so are upper limits
method and order                E (eV)         gap (eV)  net moment (μB)  moments (μB)
r2SCAN+EpsX+D4, lowest order    -111176.81208  2.244     0.0              Ho +3.96,-3.96,+3.97,-3.97 Re -0.00,-0.00,-0.00,+0.00,+0.00,-0.00
r2SCAN+EpsX+D4, parallel spins  -111176.81182  2.231     16.0             Ho +3.96,+3.97,+3.97,+3.97 Re -0.00,-0.01,-0.00,-0.01,-0.00,-0.00
HSE06+D4, lowest order          -111082.76543  2.087     0.0              Ho +3.96,-3.96,+3.96,-3.96 Re -0.00,-0.00,-0.00,+0.00,+0.00,-0.00

The lowest order's own cell after that relaxation, and its moments over 0.3 μB, polymorph S10
a =   4.6975  -0.0571  -0.0523  (Å; length 4.698)
b =  -2.2954   8.2697   0.0490  (Å; length 8.582)
c =  -0.3411  -2.6084   8.8561  (Å; length 9.239)
element  fractional position   moment (μB)
Ho       0.4700 0.2238 0.9585  +3.96
Ho       0.1645 0.5538 0.7852  -3.96
Ho       0.4730 0.2233 0.4765  +3.97
Ho       0.1559 0.5702 0.3096  -3.97

Starting structure, polymorph S27, from a relaxation in r²SCAN+rVV10 that was later run again
atoms  volume (Å³ an atom)
46     7.302

Our DFT code, linear response in r²SCAN+U, polymorph S27, in a first state, with U in = Ho 4.0 eV, Re 4.0 eV, cell repeated 1×1×1
Crystal: 46 atoms, lattice volume = 335.907 Å³
Ho (atom 36 and its equivalents): n₀ = 10.0050, χ₀ = -0.0302 eV⁻¹, χ = -0.0290 eV⁻¹, U = 1.231 eV
Ho (atom 38 and its equivalents): n₀ = 10.0063, χ₀ = -0.0351 eV⁻¹, χ = -0.0333 eV⁻¹, U = 1.501 eV
Re (atom 40 and its equivalents): n₀ = 6.2844, χ₀ = -0.4682 eV⁻¹, χ = -0.1833 eV⁻¹, U = 3.309 eV
Re (atom 42 and its equivalents): n₀ = 6.1699, χ₀ = -0.5432 eV⁻¹, χ = -0.1920 eV⁻¹, U = 3.354 eV
Re (atom 43 and its equivalents): n₀ = 6.3162, χ₀ = -0.4807 eV⁻¹, χ = -0.1824 eV⁻¹, U = 3.395 eV

Mean energy of the shell's filled levels (eV), polymorph S27, and the U at which r²SCAN+U meets HSE06: U in + (HSE06 − at U in) / (at U in + 1 − at U in)
element  measured from                      HSE06   at U in  at U in + 1  U (eV)
Ho       the mean of the filled H s levels  -1.737  -2.171   -2.765       3.27

Our DFT code, linear response in r²SCAN+U, polymorph S27, in the lowest state of the search below, with U in = Ho 3.27 eV, Re 3.35 eV, cell repeated 1×1×1
Crystal: 46 atoms, lattice volume = 335.907 Å³
Ho (atom 36 and its equivalents): n₀ = 10.0332, χ₀ = -0.0729 eV⁻¹, χ = -0.0599 eV⁻¹, U = 2.891 eV
Ho (atom 37 and its equivalents): n₀ = 10.0332, χ₀ = -0.0729 eV⁻¹, χ = -0.0599 eV⁻¹, U = 2.891 eV
Ho (atom 38 and its equivalents): n₀ = 10.0235, χ₀ = -0.0634 eV⁻¹, χ = -0.0538 eV⁻¹, U = 2.731 eV
Ho (atom 39 and its equivalents): n₀ = 10.0235, χ₀ = -0.0634 eV⁻¹, χ = -0.0538 eV⁻¹, U = 2.731 eV
Re (atom 40 and its equivalents): n₀ = 6.2756, χ₀ = -0.4794 eV⁻¹, χ = -0.1860 eV⁻¹, U = 3.278 eV
Re (atom 41 and its equivalents): n₀ = 6.2756, χ₀ = -0.4794 eV⁻¹, χ = -0.1860 eV⁻¹, U = 3.278 eV
Re (atom 42 and its equivalents): n₀ = 6.1596, χ₀ = -0.5548 eV⁻¹, χ = -0.1940 eV⁻¹, U = 3.331 eV
Re (atom 43 and its equivalents): n₀ = 6.3069, χ₀ = -0.4976 eV⁻¹, χ = -0.1857 eV⁻¹, U = 3.365 eV
(the other sites' lines are left out, though they count in each element's mean)



Occupation-matrix control in r²SCAN+U, polymorph S27, Ho with 10 electrons: 48 of 48 starts converged, and the lowest 19 end within 1 meV an ion of each other.
  
above lowest (eV an ion)  gap (eV)  moments (μB)
0.0000                    0.33      Ho |m| 3.95 to 3.96 Re |m| 0.00 to 0.01

Occupation-matrix control in r²SCAN+U, polymorph S27, Re with 4 electrons: 9 of 9 starts converged, and the lowest 9 end within 1 meV an ion of each other
above lowest (eV an ion)  gap (eV)  moments (μB)
0.0000                    0.34      Ho |m| 3.95 to 3.96 Re |m| 0.00 to 0.01

U-ramping in r²SCAN+U, polymorph S27
share of U  E (eV)         gap (eV)
0           -111195.92649  0.0
0.1         -111193.58874  0.0
0.2         -111191.26714  0.0
0.4         -111186.68076  0.0
0.6         -111182.16695  0.0
0.8         -111177.74323  0.21
1           -111173.39289  0.335

The routes to the ground state at that U, polymorph S27. Each is named for its start, which the run is free to leave. The fillings tried have the nominal charge's count of electrons, or one within an electron of it. Where none of them beat the state that the search began with, an element's lowest filling is that state's
route                          E (eV)         gap (eV)  moments (μB)
lowest of all                  -111173.40546  0.501     Ho +3.94,-3.94,+3.95,-3.95 Re +0.00,-0.00,+0.00,-0.00,+0.00,-0.00
each element's lowest filling  -111173.39876  0.334     Ho +3.95,+3.95,+3.96,+3.96 Re -0.00,-0.00,+0.01,-0.00,-0.00,+0.01
Our code's search              -111173.40546  0.501     Ho +3.94,-3.94,+3.95,-3.95 Re +0.00,-0.00,+0.00,-0.00,+0.00,-0.00
U-ramping                      -111173.39289  0.335     Ho +3.95,+3.95,+3.96,+3.96 Re -0.00,-0.00,+0.01,-0.00,-0.00,+0.01

Unlike fillings after relaxation of the cell and atoms in r²SCAN+U+D4, polymorph S27. The spin orders are calculated on filling 1
state      atoms  volume (Å³ an atom)  space group  E (eV)         gap (eV)  moments (μB)
filling 1  46     7.402                P-1          -111176.36102  0.483     Ho +3.94,+3.94,+3.97,+3.97 Re -0.00,-0.00,+0.00,-0.00,-0.00,+0.00
filling 2  46     7.4                  P1           -111176.35014  0.492     Ho +3.94,+3.94,+3.97,+3.97 Re -0.00,-0.00,+0.00,-0.00,-0.00,+0.00

The primitive cell to which the supercells and wavevectors below refer, and its spins, polymorph S27
a =   6.5878  -0.0103  -0.0918  (Å; length 6.588)
b =   0.2102   6.5919  -0.0481  (Å; length 6.595)
c =   2.9773  -0.0510   7.7992  (Å; length 8.348)
element  fractional position   moment (μB)
Ho       0.1744 0.9982 0.6843  +3.94
Ho       0.8262 0.0025 0.3154  +3.94
Ho       0.6667 0.4896 0.6687  +3.97
Ho       0.3340 0.5112 0.3311  +3.97

Collinear spin orders in r²SCAN+U, polymorph S27: the lowest 14 of 32, each against parallel spins in its own supercell (rows of the matrix on the primitive cell)
supercell    spins     above parallel (meV a primitive cell)  gap (eV)
100/010/001  udud      -2.592                                 0.65
100/010/002  udduduud  -2.438                                 0.60
200/010/001  uudddduu  -2.289                                 0.66
100/010/001  uddu      -2.282                                 0.65
101/011/002  uududdud  -2.240                                 0.59
110/020/001  udddduuu  -2.235                                 0.57
100/010/002  uudddduu  -2.232                                 0.60
100/011/002  uduududd  -2.194                                 0.59
100/010/001  uudd      -2.162                                 0.62
100/011/002  ududdudu  -2.115                                 0.59
100/020/001  ududdudu  -2.102                                 0.62
101/011/002  udddduuu  -2.049                                 0.59
110/020/001  uududdud  -2.010                                 0.57
110/020/001  ududdudu  -1.959                                 0.57

The order that is called the lowest from here on, polymorph S27
udud in 100/010/001

Orders of polymorph S27 that are left out of that ranking and of the fit
supercell    spins     above parallel (meV a primitive cell)  why
100/010/002  uuuudddd  -1.549                                 It lies far off the others' fit, as when an f shell's orbitals turn.

Heisenberg fit, E = −Σ J s·s′ over pairs of unit spins within 7.0 Å, polymorph S27: 32 orders, rms energy 1.939 meV, rms miss of an order that is left out 0.373 meV
pair   distance (Å)  pairs a cell  J (meV)         error (meV)
Ho–Ho  4.12–4.12     1             -0.092          0.050
Ho–Ho  4.21–4.21     2             -0.094          0.028
Ho–Ho  4.34–4.34     2             -0.135          0.032
Ho–Ho  4.40–4.40     2             -0.076          0.027
Ho–Ho  4.43–4.43     1             -0.132          0.048
Ho–Ho  4.56–4.57     2             -0.085          0.028
Ho–Ho  4.62–4.63     4             -0.072          0.019
Ho–Ho  4.84–4.84     2             -0.107          0.027
Ho–Ho  4.97–4.97     1             -0.059          0.044
Ho–Ho  5.20–5.20     1             -0.021          0.040
Ho–Ho  6.59–6.60     8             -0.014          0.007
Ho–Ho  6.66–6.66     2             not determined
Ho–Ho  6.76–6.77     2             not determined

Our DFT code, HSE06, polymorph S27, the lowest order, run in supercell 100/010/002
Crystal: 92 atoms, lattice volume = 680.984 Å³
Magnetization: 0.0000 μB (210.0000 up, 210.0000 down)
Absolute magnetization: 32.3791 μB (∫|ρ↑−ρ↓|, with the PAW one-centre terms)
E sigma→0 (E₀):  -222151.486478 eV

Our DFT code, HSE06, polymorph S27, a rival (udduduud in 100/010/002), run in supercell 100/010/002
Crystal: 92 atoms, lattice volume = 680.984 Å³
Magnetization: 0.0000 μB (210.0000 up, 210.0000 down)
Absolute magnetization: 32.3471 μB (∫|ρ↑−ρ↓|, with the PAW one-centre terms)
E sigma→0 (E₀):  -222151.484805 eV


Classical Monte Carlo on the fitted couplings, without anisotropy, polymorph S27. Those that aren't determined keep the damped fit's own values. The order parameter m is the root of the spins' share in their strongest wavevector, and the other columns are the largest cell's. χ is from the net moment's mean square with nothing subtracted, so in a cell with a net moment it grows with the cell
T (K)  m, 384 spins  m, 1536 spins  m, 3200 spins  C (k_B a spin)  χ (μB/T a spin)  net moment / saturation  wavevector
0.233  0.892         0.881          0.879          0.96            0.578            0.003                    0 0 0
0.31   0.852         0.838          0.837          1.29            0.581            0.004                    0 0 0
0.411  0.799         0.778          0.770          1.04            0.555            0.004                    0 0 0
0.546  0.716         0.680          0.675          1.26            0.638            0.005                    0 0 0
0.724  0.530         0.477          0.452          1.83            0.674            0.006                    0 0 0
0.961  0.252         0.155          0.115          0.79            0.704            0.007                    0 0.1 0
1.27   0.211         0.117          0.086          0.47            0.732            0.008                    0 0.1 0
1.69   0.200         0.108          0.077          0.25            0.555            0.008                    0 0.2 0.125

Peaks in that Monte Carlo, polymorph S27
spins  peak of m's variance (K)  maximum of smoothed C (K)  its height (k_B a spin)
384    0.77                      0.777                      1.88
1536   0.77                      0.777                      1.92
3200   0.76                      0.724                      1.85
peak of m's variance for 8 sets of couplings drawn from the fit's errors, each cooled through half as many temperatures, 384 spins (K): 0.53, 0.77, 0.7, 0.81, 1.2, 0.5, 0.84, 0.87
their standard deviation (K): 0.22
m at the lowest temperature (0.0701 K), from the smallest cell to the largest: 0.969, 0.965, 0.965
the largest cell's strongest wavevector at the 34 temperatures below the peak: 0 0 0 at 34
its highest m there: 0.965

The lowest order after its own relaxation in r²SCAN+U+D4, polymorph S27
state         atoms  volume (Å³ an atom)  space group  E (eV)         gap (eV)  moments (μB)
lowest order  46     7.402                P-1          -111176.36579  0.604     Ho +3.94,-3.94,+3.97,-3.97 Re +0.00,-0.00,+0.00,+0.00,-0.00,-0.00



Our DFT code, the lowest of the runs with spin–orbit coupling, polymorph S27. Fully relativistic potentials give this energy a zero of its own.
  R²SCAN+U gives a shell that isn't half full too little orbital moment, in an f shell by several times, so its orbital and total
  moments here are unreliable
Magnetization: |M| = 0.0003 μB,  M = (+0.0002, +0.0002, +0.0001) μB
E sigma→0 (E₀):  -110941.981716 eV
--- Hubbard shell moments (per corrected site; Tr N in electrons; μ in μ_B) ---
  shell 0 (Ho): Tr N=10.0325  μ_S=(-2.7052, +2.7351, -0.3565)  μ_L=(-0.7483, +0.7533, -0.0978)  μ=(-3.4536, +3.4885, -0.4543)
  shell 1 (Ho): Tr N=10.0327  μ_S=(+2.7051, -2.7350, +0.3565)  μ_L=(+0.7484, -0.7533, +0.0978)  μ=(+3.4535, -3.4884, +0.4543)
  shell 2 (Ho): Tr N=10.0200  μ_S=(-2.7127, +2.7429, -0.3578)  μ_L=(-0.7465, +0.7557, -0.1007)  μ=(-3.4592, +3.4986, -0.4585)
  shell 3 (Ho): Tr N=10.0183  μ_S=(+2.7138, -2.7440, +0.3579)  μ_L=(+0.7465, -0.7557, +0.1001)  μ=(+3.4603, -3.4997, +0.4580)
  shell 4 (Re): Tr N=6.2603  μ_S=(-0.0027, +0.0030, -0.0005)  μ_L=(-0.0004, +0.0003, +0.0008)  μ=(-0.0031, +0.0033, +0.0002)
  (the other shells' lines are left out)

Our DFT code, high-frequency dielectric tensor by linear response in HSE06, polymorph S27, and the hybrid's share of exact exchange
  7.760   -1.295    0.079
 -1.295    8.354   -0.309
  0.075   -0.311    8.960
3 / trace = 3 / 25.075 = 0.12
Our DFT code warned that the k-mesh looks too coarse for this response.

On the structure relaxed in r2SCAN+EpsX+D4, polymorph S27 (46 atoms, P-1, 7.323 Å³ an atom). The gaps are between the points of a coarse k-mesh, and so are upper limits
method and order                E (eV)         gap (eV)  net moment (μB)  moments (μB)
r2SCAN+EpsX+D4, lowest order    -111180.44595  0.772     0.0              Ho +3.94,-3.94,+3.95,-3.95 Re +0.00,-0.00,+0.00,-0.00,+0.00,-0.00
r2SCAN+EpsX+D4, parallel spins  -111180.43866  0.594     16.0             Ho +3.94,+3.94,+3.96,+3.96 Re +0.00,+0.00,+0.01,+0.00,+0.00,+0.01
HSE06+D4, lowest order          -111082.51137  0.553     0.0              Ho +3.96,-3.96,+3.96,-3.96 Re +0.00,-0.00,+0.00,-0.00,+0.00,-0.00

The lowest order's own cell after that relaxation, and its moments over 0.3 μB, polymorph S27
a =   6.5750   0.0006  -0.0418  (Å; length 6.575)
b =   0.2207   6.5824  -0.0247  (Å; length 6.586)
c =   3.0302  -0.0204   7.7638  (Å; length 8.334)
element  fractional position   moment (μB)
Ho       0.1658 0.9965 0.6886  +3.94
Ho       0.8349 0.0043 0.3112  -3.94
Ho       0.6647 0.4898 0.6731  +3.95
Ho       0.3359 0.5109 0.3267  -3.95

Starting structure, polymorph S3, from a relaxation in r²SCAN+rVV10 that was later run again
atoms  volume (Å³ an atom)
46     7.466

Our DFT code, linear response in r²SCAN+U, polymorph S3, in a first state, with U in = Ho 4.0 eV, Re 4.0 eV, cell repeated 2×1×1
Crystal: 92 atoms, lattice volume = 686.892 Å³
Ho (atom 36 and its equivalents): n₀ = 10.0016, χ₀ = -0.0198 eV⁻¹, χ = -0.0197 eV⁻¹, U = 0.168 eV
Ho (atom 37 and its equivalents): n₀ = 10.0016, χ₀ = -0.0189 eV⁻¹, χ = -0.0188 eV⁻¹, U = 0.088 eV
Ho (atom 38 and its equivalents): n₀ = 9.9991, χ₀ = -0.0201 eV⁻¹, χ = -0.0200 eV⁻¹, U = 0.180 eV
Ho (atom 39 and its equivalents): n₀ = 9.9976, χ₀ = -0.0176 eV⁻¹, χ = -0.0176 eV⁻¹, U = -0.035 eV
Re (atom 40 and its equivalents): n₀ = 6.1686, χ₀ = -0.4764 eV⁻¹, χ = -0.1906 eV⁻¹, U = 3.145 eV
Re (atom 41 and its equivalents): n₀ = 6.2976, χ₀ = -0.4543 eV⁻¹, χ = -0.1803 eV⁻¹, U = 3.344 eV
Re (atom 42 and its equivalents): n₀ = 6.2889, χ₀ = -0.4865 eV⁻¹, χ = -0.1846 eV⁻¹, U = 3.363 eV
Re (atom 43 and its equivalents): n₀ = 6.2736, χ₀ = -0.4678 eV⁻¹, χ = -0.1803 eV⁻¹, U = 3.404 eV
(the other sites' lines are left out, though they count in each element's mean)

Mean energy of the shell's filled levels (eV), polymorph S3, and the U at which r²SCAN+U meets HSE06: U in + (HSE06 − at U in) / (at U in + 1 − at U in)
element  measured from                      HSE06   at U in  at U in + 1  U (eV)
Ho       the mean of the filled H s levels  -1.832  -2.258   -2.823       3.25

Our DFT code, linear response in r²SCAN+U, polymorph S3, in the lowest state of the search below, with U in = Ho 3.25 eV, Re 3.27 eV, cell repeated 2×1×1
Crystal: 92 atoms, lattice volume = 686.892 Å³
Ho (atom 36 and its equivalents): n₀ = 10.0088, χ₀ = -0.0266 eV⁻¹, χ = -0.0258 eV⁻¹, U = 1.083 eV
Ho (atom 37 and its equivalents): n₀ = 10.0086, χ₀ = -0.0252 eV⁻¹, χ = -0.0246 eV⁻¹, U = 0.900 eV
Ho (atom 38 and its equivalents): n₀ = 10.0076, χ₀ = -0.0289 eV⁻¹, χ = -0.0278 eV⁻¹, U = 1.262 eV
Ho (atom 39 and its equivalents): n₀ = 10.0056, χ₀ = -0.0251 eV⁻¹, χ = -0.0245 eV⁻¹, U = 0.801 eV
Re (atom 40 and its equivalents): n₀ = 6.1586, χ₀ = -0.4797 eV⁻¹, χ = -0.1914 eV⁻¹, U = 3.136 eV
Re (atom 41 and its equivalents): n₀ = 6.2934, χ₀ = -0.4651 eV⁻¹, χ = -0.1818 eV⁻¹, U = 3.346 eV
Re (atom 42 and its equivalents): n₀ = 6.2807, χ₀ = -0.5064 eV⁻¹, χ = -0.1870 eV⁻¹, U = 3.367 eV
Re (atom 43 and its equivalents): n₀ = 6.2678, χ₀ = -0.4786 eV⁻¹, χ = -0.1818 eV⁻¹, U = 3.405 eV
(the other sites' lines are left out, though they count in each element's mean)

Mean energy of the shell's filled levels (eV), polymorph S3, and the U at which r²SCAN+U meets HSE06: U in + (HSE06 − at U in) / (at U in + 1 − at U in)
element  measured from                      HSE06   at U in  at U in + 1  U (eV)
Ho       the mean of the filled H s levels  -1.832  -1.764   -2.346       3.37



Occupation-matrix control in r²SCAN+U, polymorph S3, Ho with 10 electrons: 48 of 48 starts converged, and the lowest 14 end within 1 meV an ion of each other.
  
above lowest (eV an ion)  gap (eV)  moments (μB)
0.0000                    1.47      Ho |m| 3.96 to 3.97 Re |m| 0.00 to 0.01

Occupation-matrix control in r²SCAN+U, polymorph S3, Re with 2 electrons on three of the cell's six Re ions, over which the whole cell's energy is shared, while the others start as they last ended: 12 of 12 starts converged, and the lowest 12 end within 1 meV an ion of each other
above lowest (eV an ion)  gap (eV)  moments (μB)
0.0000                    1.46      Ho |m| 3.96 to 3.97 Re |m| 0.00 to 0.01

Occupation-matrix control in r²SCAN+U, polymorph S3, Re with 4 electrons on three of the cell's six Re ions, over which the whole cell's energy is shared, while the others start as they last ended: 9 of 9 starts converged, and the lowest 9 end within 1 meV an ion of each other
above lowest (eV an ion)  gap (eV)  moments (μB)
0.0000                    1.46      Ho |m| 3.96 to 3.97 Re |m| 0.00 to 0.01

U-ramping in r²SCAN+U, polymorph S3
share of U  E (eV)         gap (eV)
0           -111195.68565  0.158
0.1         -111193.4642   0.226
0.2         -111191.26585  0.327
0.4         -111186.93089  0.569
0.6         -111182.66873  0.871
0.8         -111178.46632  1.132
1           -111174.31544  1.43

The routes to the ground state at that U, polymorph S3. Each is named for its start, which the run is free to leave. The fillings tried have the nominal charge's count of electrons, or one within an electron of it. Where none of them beat the state that the search began with, an element's lowest filling is that state's
route                          E (eV)         gap (eV)  moments (μB)
lowest of all                  -111174.33827  1.472     Ho +3.96,+3.96,+3.96,+3.97 Re -0.01,-0.01,-0.00,-0.01,-0.00,-0.00
each element's lowest filling  -111174.33827  1.471     Ho +3.96,+3.96,+3.96,+3.97 Re -0.01,-0.01,-0.00,-0.01,-0.00,-0.00
Our code's search              -111174.33827  1.471     Ho +3.96,+3.96,+3.96,+3.97 Re -0.01,-0.01,-0.00,-0.01,-0.00,-0.00
U-ramping                      -111174.31544  1.43      Ho +3.96,+3.96,+3.96,-3.96 Re -0.00,-0.01,+0.00,-0.00,-0.00,-0.00

Unlike fillings after relaxation of the cell and atoms in r²SCAN+U+D4, polymorph S3. The spin orders are calculated on filling 2
state      atoms  volume (Å³ an atom)  space group  E (eV)         gap (eV)  moments (μB)
filling 1  46     7.556                P1           -111177.20536  1.535     Ho +3.96,+3.96,+3.97,+3.97 Re -0.01,-0.01,-0.00,-0.01,-0.00,-0.00
filling 2  46     7.556                P1           -111177.20583  1.535     Ho +3.96,+3.96,+3.97,+3.97 Re -0.01,-0.01,-0.00,-0.01,-0.00,-0.00

The primitive cell to which the supercells and wavevectors below refer, and its spins, polymorph S3
a =   4.7133  -0.0060   0.0072  (Å; length 4.713)
b =   2.3260   8.3019  -0.0132  (Å; length 8.622)
c =   0.3827   2.6018   8.8744  (Å; length 9.256)
element  fractional position   moment (μB)
Ho       0.7444 0.7776 0.9683  +3.96
Ho       0.3810 0.4501 0.7931  +3.96
Ho       0.7386 0.7795 0.4875  +3.97
Ho       0.3972 0.4345 0.3187  +3.97

Collinear spin orders in r²SCAN+U, polymorph S3: the lowest 14 of 38, each against parallel spins in its own supercell (rows of the matrix on the primitive cell)
supercell    spins     above parallel (meV a primitive cell)  gap (eV)
100/010/001  udud      -0.152                                 1.53
100/020/001  uuuudddd  -0.149                                 1.53
110/020/001  udduduud  -0.081                                 1.54
100/011/002  uuuudddd  -0.031                                 1.53
101/010/002  uudddduu  -0.004                                 1.54
100/011/002  uududdud  0.008                                  1.53
100/011/002  udduduud  0.015                                  1.52
100/020/001  uuuddddu  0.018                                  1.53
100/010/002  uuuuuuud  0.026                                  1.53
100/010/001  uddd      0.048                                  1.53
100/011/002  uuuddddu  0.054                                  1.52
100/010/001  uuud      0.060                                  1.53
100/010/002  uuuddddu  0.096                                  1.53
100/011/002  udddduuu  0.099                                  1.53

The order that is called the lowest from here on, polymorph S3
udud in 100/010/001





No Monte Carlo for polymorph S3, as the fit doesn't determine the couplings: it misses an order that is left out by over two fifths of the rms energy
range of the orders' energies, a spin, over k_B (K): 1.56

The lowest order after its own relaxation in r²SCAN+U+D4, polymorph S3
state         atoms  volume (Å³ an atom)  space group  E (eV)         gap (eV)  moments (μB)
lowest order  46     7.556                P1           -111177.20597  1.537     Ho +3.96,-3.96,+3.97,-3.97 Re +0.00,-0.00,-0.00,+0.00,+0.00,-0.00



Our DFT code, the lowest of the runs with spin–orbit coupling, polymorph S3. Fully relativistic potentials give this energy a zero of its own.
  R²SCAN+U gives a shell that isn't half full too little orbital moment, in an f shell by several times, so its orbital and total
  moments here are unreliable
Magnetization: |M| = 0.0027 μB,  M = (-0.0001, -0.0000, -0.0027) μB
E sigma→0 (E₀):  -110942.920238 eV
--- Hubbard shell moments (per corrected site; Tr N in electrons; μ in μ_B) ---
  shell 0 (Ho): Tr N=10.0085  μ_S=(-0.0001, +3.8865, -0.0000)  μ_L=(-0.0005, +1.0614, +0.0005)  μ=(-0.0007, +4.9479, +0.0004)
  shell 1 (Ho): Tr N=10.0090  μ_S=(-0.0001, -3.8868, +0.0002)  μ_L=(-0.0006, -1.0634, +0.0025)  μ=(-0.0007, -4.9502, +0.0027)
  shell 2 (Ho): Tr N=10.0064  μ_S=(+0.0000, +3.8873, -0.0000)  μ_L=(+0.0012, +1.0684, +0.0001)  μ=(+0.0012, +4.9557, +0.0001)
  shell 3 (Ho): Tr N=10.0042  μ_S=(+0.0002, -3.8898, +0.0002)  μ_L=(+0.0022, -1.0639, +0.0033)  μ=(+0.0024, -4.9537, +0.0035)
  shell 4 (Re): Tr N=6.1474  μ_S=(+0.0004, +0.0010, -0.0001)  μ_L=(+0.0004, +0.0013, -0.0002)  μ=(+0.0008, +0.0023, -0.0003)
  (the other shells' lines are left out)
